# Carrier masses: Cs2KZn6H12Au3N6O30, polymorph S22

The nominal charges in Cs2KZn6H12Au3N6O30 are Cs +1, K +1, Zn +2, H +1, Au +1, N +5 and O -2.

Band edges (VASP, r²SCAN without spin–orbit coupling; interpolated by BoltzTraP2)
| State | Share that it stands for at 300 K | k-points | Valence top (eV) | Conduction bottom (eV) | Gap (eV) | Fit's miss at held-out points (meV) |
| --- | --- | --- | --- | --- | --- | --- |
| S22 | 1.00 | 76 | 2.005 | 4.128 | 2.123 | 0.1 |

Effective masses at 300 K and a net doping of 10¹⁷ per cm³, in mₑ (BoltzTraP2; the conductivity mass is the harmonic mean of three perpendicular axes; k and [u v w], a lattice direction within 8°, refer to the cell that was run, which may be oblique and unlike the conventional one, and directions in round brackets are Cartesian in its frame; ± is the largest change with a tenth of the k-points left out)
| State | Carriers | Edge's character in the run that relaxed the cell | Edge at k | Valleys there, with spin | Band's width (eV) | Conductivity mass | Lightest | Heaviest | Density-of-states mass |
| --- | --- | --- | --- | --- | --- | --- | --- | --- | --- |
| S22 | holes | Au d 58%, O p 29% | (0, 0.5, 0.5) | 2 | 0.18 | 4.53 ± 0.02 | 1.9 along (−0.24, 0.97, −0.01) | over 30 along (0.01, 0.01, 1.00) | 4.9 |
| S22 | electrons | O p 49%, N p 42% | (0.5, 0, 0) | 2 | 0.05 | over 30 | 16 along [1 0 0] | over 30 along [1 2 0] | flat |

The undoped crystal, with the gap for atoms at rest widened by 3.03 eV, as the dielectric-dependent hybrid of r²SCAN widens it
| State | T (K) | Gap (eV) | N_c (per cm³) | N_v (per cm³) | Carriers of each kind (per cm³) |
| --- | --- | --- | --- | --- | --- |
| S22 | 300 | 5.16 | 1.2×10²¹ | 2.7×10²⁰ | 2.9×10⁻²³ |
| S22 | 600 | 5.16 | 1.8×10²¹ | 6.2×10²⁰ | 0.24 |
| S22 | 900 | 5.16 | 2.2×10²¹ | 9.2×10²⁰ | 5.2×10⁶ |

No mobility from the Boltzmann equation
For holes: The holes' conductivity mass is over 3 electron masses, so they would go only about an atomic spacing between collisions, and band transport doesn't describe them.
For electrons: The electrons' conductivity mass is over 3 electron masses, so they would go only about an atomic spacing between collisions, and band transport doesn't describe them.

Wall time and hardware
VASP, r²SCAN, the density and the bands at 76 k-points, with their fit; 60 atoms; 9219 s on 16 CPUs (AMD EPYC)
BoltzTraP2, four fits of the bands with their transport sums; 60 atoms; 8 s on 4 CPUs (AMD EPYC)
BoltzTraP2, one fit with the sums for the Hall factor; 60 atoms; 3 s on 16 CPUs (AMD EPYC)
